# A search under pressure: BaSrHgPbO4

DFT here is VASP in r²SCAN+rVV10.

S250 at 5 GPa, as DFT relaxed it:
P-1; a 6.260, b 7.135, c 7.292, α 61.1, β 74.3, γ 75.4
Ba 2i 0.499 0.748 0.754
Sr 1a 0.000 0.000 0.000
Sr 1g 0.000 0.500 0.500
Hg 1c 0.000 0.500 0.000
Hg 1b 0.000 0.000 0.500
Pb 2i 0.501 0.249 0.740
O 2i 0.186 0.109 0.607
O 2i 0.271 0.653 0.146
O 2i 0.704 0.428 0.385
O 2i 0.793 0.783 0.935
Ba has 6 O at 2.63–2.75 Å; Sr has 6 O at 2.48–2.58 Å; Hg has 2 O at 2.02–2.03 Å; Pb has 4 O at 2.21–2.52 Å.

VASP's OSZICAR for S250 at 5 GPa, and the stress from its OUTCAR, to which the script adds a correction for the finite basis (the Pulay stress):
       N       E                     dE             d eps       ncg     rms          rms(c)
DAV:   1    -0.380201267444E+03   -0.38020E+03   -0.58101E+00 12088   0.179E+01    0.225E+01
DAV:   2    -0.379638525844E+03    0.56274E+00   -0.19253E+00 12600   0.127E+01    0.109E+01
DAV:   3    -0.379651988980E+03   -0.13463E-01   -0.30699E-01 12792   0.431E+00    0.352E+00
DAV:   4    -0.379653550512E+03   -0.15615E-02   -0.41082E-02 13488   0.170E+00    0.570E-01
DAV:   5    -0.379652429273E+03    0.11212E-02   -0.58158E-03 12576   0.851E-01    0.485E-01
DAV:   6    -0.379652550030E+03   -0.12076E-03   -0.17123E-03 12720   0.299E-01    0.117E-01
DAV:   7    -0.379652525770E+03    0.24260E-04   -0.30787E-04 12936   0.175E-01    0.929E-02
DAV:   8    -0.379652528686E+03   -0.29166E-05   -0.40905E-05  9376   0.501E-02
   1 F= -.37965253E+03 E0= -.37965253E+03  d E =-.842460E-70
  in kB      48.63132    48.51125    48.38538    -0.12947    -0.15526     0.26411
  external pressure =       48.51 kB  Pullay stress =        0.00 kB

P1 at 5 GPa, as DFT relaxed it:
P1; a 7.368, b 8.209, c 10.682, α 80.7, β 70.3, γ 63.5
Ba 0.006 0.752 0.750
Ba 0.251 0.258 0.750
Ba 0.505 0.759 0.752
Ba 0.991 0.250 0.253
Sr 0.239 0.752 0.253
Sr 0.744 0.748 0.248
Sr 0.486 0.250 0.248
Sr 0.754 0.254 0.749
Hg 0.501 0.997 0.004
Hg 0.982 0.005 0.005
Hg 0.501 0.502 0.495
Hg 0.005 0.499 0.499
Pb 0.268 0.995 0.499
Pb 0.742 0.495 0.007
Pb 0.257 0.502 0.000
Pb 0.756 0.003 0.491
O 0.414 0.693 0.015
O 0.778 0.782 0.005
O 0.363 0.991 0.280
O 0.850 0.498 0.787
O 0.637 0.799 0.487
O 0.080 0.708 0.495
O 0.580 0.507 0.293
O 0.085 0.014 0.804
O 0.399 0.193 0.491
O 0.877 0.995 0.207
O 0.425 0.497 0.695
O 0.222 0.207 0.004
O 0.580 0.299 0.998
O 0.134 0.507 0.220
O 0.657 0.012 0.712
O 0.943 0.281 0.508
Ba has 6 O at 2.59–2.77 Å; Sr has 6 O at 2.44–2.67 Å; Hg has 2 O at 2.01–2.03 Å; Pb has 4 O at 2.20–2.54 Å.

VASP's OSZICAR for P1 at 5 GPa, and the stress from its OUTCAR, to which the script adds a correction for the finite basis (the Pulay stress):
       N       E                     dE             d eps       ncg     rms          rms(c)
DAV:   1    -0.759588471585E+03   -0.75959E+03   -0.12469E+01 11352   0.244E+01    0.211E+01
DAV:   2    -0.759222222605E+03    0.36625E+00   -0.15670E+00 11632   0.117E+01    0.132E+01
DAV:   3    -0.759268463119E+03   -0.46241E-01   -0.90241E-01 13864   0.433E+00    0.174E+00
DAV:   4    -0.759232728914E+03    0.35734E-01   -0.20499E-01 13336   0.350E+00    0.132E+00
DAV:   5    -0.759234416899E+03   -0.16880E-02   -0.21994E-02 12336   0.938E-01    0.427E-01
DAV:   6    -0.759234367764E+03    0.49135E-04   -0.25242E-03 13384   0.350E-01    0.238E-01
DAV:   7    -0.759234387403E+03   -0.19639E-04   -0.12375E-03 13168   0.165E-01    0.214E-01
DAV:   8    -0.759234393531E+03   -0.61279E-05   -0.12262E-04 10352   0.680E-02    0.101E-01
DAV:   9    -0.759234376358E+03    0.17173E-04   -0.53289E-05  8080   0.553E-02    0.554E-02
DAV:  10    -0.759234380026E+03   -0.36681E-05   -0.45700E-05  8520   0.331E-02
   1 F= -.75923438E+03 E0= -.75923438E+03  d E =-.144751E-17
  in kB      48.89085    48.39112    49.28844     0.07657     0.10779    -0.09381
  external pressure =       48.86 kB  Pullay stress =        0.00 kB

P2 at 5 GPa, as DFT relaxed it:
P-1; a 6.253, b 7.318, c 12.509, α 92.1, β 97.0, γ 106.0
Ba 2i 0.500 0.751 0.247
Ba 2i 0.994 0.123 0.374
Sr 2i 0.998 0.622 0.880
Sr 1d 0.500 0.000 0.000
Sr 1h 0.500 0.500 0.500
Hg 1e 0.500 0.500 0.000
Hg 2i 0.501 0.255 0.243
Hg 1f 0.500 0.000 0.500
Pb 2i 0.003 0.122 0.879
Pb 2i 0.998 0.613 0.375
O 2i 0.797 0.845 0.960
O 2i 0.723 0.562 0.136
O 2i 0.786 0.288 0.935
O 2i 0.705 0.112 0.188
O 2i 0.794 0.351 0.465
O 2i 0.714 0.070 0.638
O 2i 0.775 0.773 0.429
O 2i 0.701 0.600 0.701
Ba has 6 O at 2.61–2.77 Å; Sr has 6 O at 2.46–2.69 Å; Hg has 2 O at 2.01–2.03 Å; Pb has 4 O at 2.20–2.54 Å.

VASP's OSZICAR for P2 at 5 GPa, and the stress from its OUTCAR, to which the script adds a correction for the finite basis (the Pulay stress):
       N       E                     dE             d eps       ncg     rms          rms(c)
DAV:   1    -0.759368855065E+03   -0.75937E+03   -0.10476E+01 12032   0.206E+01    0.202E+01
DAV:   2    -0.759198455685E+03    0.17040E+00   -0.10147E+00 12288   0.881E+00    0.126E+01
DAV:   3    -0.759216008690E+03   -0.17553E-01   -0.44680E-01 14592   0.345E+00    0.191E+00
DAV:   4    -0.759202579395E+03    0.13429E-01   -0.80640E-02 14056   0.237E+00    0.129E+00
DAV:   5    -0.759203744878E+03   -0.11655E-02   -0.11569E-02 13640   0.490E-01    0.396E-01
DAV:   6    -0.759203779861E+03   -0.34983E-04   -0.13549E-03 14168   0.234E-01    0.172E-01
DAV:   7    -0.759203724144E+03    0.55717E-04   -0.39286E-04 13592   0.152E-01    0.446E-02
DAV:   8    -0.759203735944E+03   -0.11800E-04   -0.84193E-05 10360   0.486E-02    0.408E-02
DAV:   9    -0.759203739089E+03   -0.31449E-05   -0.76434E-06  5776   0.295E-02
   1 F= -.75920374E+03 E0= -.75920374E+03  d E =-.102528E-13
  in kB      49.13290    48.82139    48.97015    -0.43306    -0.34337     0.13767
  external pressure =       48.97 kB  Pullay stress =        0.00 kB

Hg at 5 GPa, as DFT relaxed it:
I4/mmm; a 4.020, b 4.020, c 2.773, α 90.0, β 90.0, γ 90.0
Hg 2a 0.000 0.000 0.000
Hg has 10 neighbours at 2.77–3.16 Å.

VASP's OSZICAR for Hg at 5 GPa, and the stress from its OUTCAR, to which the script adds a correction for the finite basis (the Pulay stress):
       N       E                     dE             d eps       ncg     rms          rms(c)
DAV:   1    -0.486532091742E+02   -0.48653E+02   -0.28338E-01 32713   0.933E+00    0.148E+00
DAV:   2    -0.486358685695E+02    0.17341E-01   -0.31829E-02 37425   0.319E+00    0.975E-01
DAV:   3    -0.486351864366E+02    0.68213E-03   -0.33743E-03 36517   0.665E-01    0.412E-01
DAV:   4    -0.486350301832E+02    0.15625E-03   -0.22163E-04 30162   0.269E-01    0.898E-02
DAV:   5    -0.486350127676E+02    0.17416E-04   -0.20004E-05 33746   0.453E-02    0.153E-02
DAV:   6    -0.486350144237E+02   -0.16561E-05   -0.11282E-06 29849   0.808E-03    0.719E-03
DAV:   7    -0.486350160033E+02   -0.15796E-05   -0.25853E-07 22662   0.487E-03    0.191E-03
DAV:   8    -0.486350161808E+02   -0.17753E-06   -0.17672E-08 18412   0.188E-03
   1 F= -.48635016E+02 E0= -.48634318E+02  d E =-.139664E-02
  in kB      32.78799    32.78799    75.00652     0.00000     0.00000    -0.00000
  external pressure =       46.86 kB  Pullay stress =        0.00 kB

Sr2PbO4 at 5 GPa, as DFT relaxed it:
Pbam; a 6.086, b 9.895, c 3.458, α 90.0, β 90.0, γ 90.0
Sr 4h 0.925 0.320 0.500
Pb 2a 0.000 0.000 0.000
O 4g 0.634 0.305 0.000
O 4h 0.774 0.052 0.500
Sr has 7 O at 2.47–2.80 Å; Pb has 6 O at 2.10–2.27 Å.

VASP's OSZICAR for Sr2PbO4 at 5 GPa, and the stress from its OUTCAR, to which the script adds a correction for the finite basis (the Pulay stress):
       N       E                     dE             d eps       ncg     rms          rms(c)
DAV:   1    -0.268004620370E+03   -0.26800E+03   -0.28974E+00  5848   0.136E+01    0.310E+01
DAV:   2    -0.267978243061E+03    0.26377E-01   -0.23279E-01  6760   0.443E+00    0.186E+01
DAV:   3    -0.267982795105E+03   -0.45520E-02   -0.13474E-01  6232   0.263E+00    0.260E+00
DAV:   4    -0.267977408603E+03    0.53865E-02   -0.66564E-02  6920   0.208E+00    0.330E+00
DAV:   5    -0.267976240109E+03    0.11685E-02   -0.12888E-02  6696   0.996E-01    0.940E-01
DAV:   6    -0.267975956050E+03    0.28406E-03   -0.12398E-03  6936   0.299E-01    0.592E-02
DAV:   7    -0.267975960112E+03   -0.40625E-05   -0.14077E-04  6952   0.810E-02    0.189E-02
DAV:   8    -0.267975960360E+03   -0.24780E-06   -0.50406E-06  3368   0.299E-02
   1 F= -.26797596E+03 E0= -.26797596E+03  d E =-.222149E-61
  in kB      48.49427    49.12671    49.03554     0.00000     0.00000     0.00000
  external pressure =       48.89 kB  Pullay stress =        0.00 kB

Ba2PbO4 at 5 GPa, as DFT relaxed it:
I4/mmm; a 4.238, b 4.238, c 13.102, α 90.0, β 90.0, γ 90.0
Ba 4e 0.500 0.500 0.855
Pb 2a 0.000 0.000 0.000
O 4c 0.500 0.000 0.000
O 4e 0.000 0.000 0.836
Ba has 5 O at 2.50–2.85 Å; Pb has 6 O at 2.12–2.14 Å.

VASP's OSZICAR for Ba2PbO4 at 5 GPa, and the stress from its OUTCAR, to which the script adds a correction for the finite basis (the Pulay stress):
       N       E                     dE             d eps       ncg     rms          rms(c)
DAV:   1    -0.149242828325E+03   -0.14924E+03   -0.17485E+00  5160   0.142E+01    0.131E+00
DAV:   2    -0.149218757913E+03    0.24070E-01   -0.21004E-01  6368   0.664E+00    0.655E-01
DAV:   3    -0.149218755501E+03    0.24122E-05   -0.22474E-02  6016   0.164E+00    0.384E-01
DAV:   4    -0.149218820508E+03   -0.65007E-04   -0.64251E-03  6544   0.798E-01    0.130E-01
DAV:   5    -0.149218733816E+03    0.86691E-04   -0.23498E-03  6664   0.565E-01    0.707E-02
DAV:   6    -0.149218691531E+03    0.42285E-04   -0.43420E-04  6016   0.232E-01    0.271E-02
DAV:   7    -0.149218688637E+03    0.28945E-05   -0.94324E-05  6432   0.901E-02    0.135E-02
DAV:   8    -0.149218690179E+03   -0.15427E-05   -0.58047E-06  4584   0.306E-02
   1 F= -.14921869E+03 E0= -.14921869E+03  d E =-.290485E-74
  in kB      49.15154    49.15154    48.95506    -0.00000     0.00000     0.00000
  external pressure =       49.09 kB  Pullay stress =        0.00 kB
